# A shear to the peak of the stress for F2-1: ZrTa2In3F23

Its self-consistent runs, the preliminary ones and those for corrections included. Energies and band edges depend on the cutoff and k-points, and different programs and functionals share no zero. A gap that is reported also takes in k-points off these meshes
| Program | Functional | Cutoff (eV) | Cell | Å³/atom | k-points | Energy (eV) | Band edges on its mesh (eV) | Pressure (GPa) | Largest force (eV/Å) |
| --- | --- | --- | --- | --- | --- | --- | --- | --- | --- |
| Our DFT code | r2scan+rvv10 | 500 | In6Zr2Ta4F46 | 13.757 | 10 | −119101.77825 | 1.6472 7.2023 | −0.000 | 0.0006 |
| Our DFT code | r2scan+rvv10 | 500 | In6Zr2Ta4F46 | 13.757 | 30 | −119101.77824 | 1.6455 7.2023 | −0.000 | 0.0006 |
| Our DFT code | r2scan+rvv10 | 500 | In6Zr2Ta4F46 | 13.757 | 11 | −119101.76923 | 1.6468 7.1981 | 0.011 | 0.0018 |
| Our DFT code | r2scan+rvv10 | 500 | In6Zr2Ta4F46 | 13.894 | 11 | −119101.75612 | 1.5265 7.0716 | −0.286 | 0.0014 |
| Our DFT code | r2scan+rvv10 | 500 | In6Zr2Ta4F46 | 13.894 | 11 | −119101.76093 | 1.5345 7.0746 | −0.190 | 0.0010 |
| Our DFT code | r2scan+rvv10 | 500 | In6Zr2Ta4F46 | 13.894 | 11 | −119101.76038 | 1.5276 7.0752 | −0.178 | 0.0011 |
| Our DFT code | r2scan+rvv10 | 500 | In6Zr2Ta4F46 | 13.757 | 11 | −119101.76890 | 1.6424 7.2041 | 0.059 | 0.0011 |
| Our DFT code | r2scan+rvv10 | 500 | In6Zr2Ta4F46 | 13.757 | 11 | −119101.76283 | 1.6464 7.1991 | 0.004 | 0.0013 |
| Our DFT code | r2scan+rvv10 | 500 | In6Zr2Ta4F46 | 13.772 | 11 | −119101.77057 | 1.6311 7.1871 | 0.003 | 0.0017 |
| Our DFT code | r2scan+rvv10 | 500 | In6Zr2Ta4F46 | 13.820 | 11 | −119101.64838 | 1.5917 7.1448 | 0.123 | 0.0012 |
| Our DFT code | r2scan+rvv10 | 500 | In6Zr2Ta4F46 | 13.923 | 11 | −119101.65285 | 1.5029 7.0572 | −0.000 | 0.0020 |
| Our DFT code | r2scan+rvv10 | 500 | In6Zr2Ta4F46 | 13.926 | 11 | −119101.65313 | 1.5009 7.0560 | 0.009 | 0.0015 |
| Our DFT code | r2scan+rvv10 | 500 | In6Zr2Ta4F46 | 13.935 | 11 | −119101.65317 | 1.4931 7.0476 | −0.002 | 0.0020 |
| Our DFT code | r2scan+rvv10 | 500 | In6Zr2Ta4F46 | 14.154 | 11 | −119101.38981 | 1.3027 6.9230 | 0.466 | 0.0003 |
| Our DFT code | r2scan+rvv10 | 500 | In6Zr2Ta4F46 | 14.477 | 11 | −119101.54049 | 1.0558 6.6618 | −0.018 | 0.0004 |
| Our DFT code | r2scan+rvv10 | 500 | In6Zr2Ta4F46 | 14.561 | 11 | −119101.57865 | 0.9954 6.5773 | −0.270 | 0.0008 |
| Our DFT code | r2scan+rvv10 | 500 | In6Zr2Ta4F46 | 14.443 | 11 | −119101.59457 | 1.0799 6.6789 | −0.149 | 0.0018 |
| Our DFT code | r2scan+rvv10 | 500 | In6Zr2Ta4F46 | 14.298 | 11 | −119101.60089 | 1.1888 6.8016 | −0.011 | 0.0006 |
| Our DFT code | r2scan+rvv10 | 500 | In6Zr2Ta4F46 | 14.292 | 11 | −119101.60137 | 1.1950 6.8056 | −0.008 | 0.0017 |
| Our DFT code | r2scan+rvv10 | 500 | In6Zr2Ta4F46 | 14.287 | 11 | −119101.60137 | 1.1990 6.8098 | 0.000 | 0.0021 |
| Our DFT code | r2scan+rvv10 | 500 | In6Zr2Ta4F46 | 13.854 | 11 | −119101.72806 | 1.5629 7.1139 | −0.033 | 0.0019 |
| Our DFT code | r2scan+rvv10 | 500 | In6Zr2Ta4F46 | 13.828 | 11 | −119101.72854 | 1.5848 7.1368 | −0.002 | 0.0008 |
| Our DFT code | r2scan+rvv10 | 500 | In6Zr2Ta4F46 | 13.827 | 11 | −119101.72850 | 1.5856 7.1381 | 0.003 | 0.0015 |
| Our DFT code | r2scan+rvv10 | 500 | In6Zr2Ta4F46 | 14.044 | 11 | −119101.52063 | 1.3967 6.9743 | 0.165 | 0.0017 |
| Our DFT code | r2scan+rvv10 | 500 | In6Zr2Ta4F46 | 14.198 | 11 | −119101.54390 | 1.2685 6.8623 | 0.111 | 0.0009 |
| Our DFT code | r2scan+rvv10 | 500 | In6Zr2Ta4F46 | 14.525 | 11 | −119101.56791 | 1.0213 6.6053 | −0.212 | 0.0007 |
| Our DFT code | r2scan+rvv10 | 500 | In6Zr2Ta4F46 | 14.373 | 11 | −119101.58011 | 1.1314 6.7313 | −0.082 | 0.0007 |
| Our DFT code | r2scan+rvv10 | 500 | In6Zr2Ta4F46 | 14.285 | 11 | −119101.58512 | 1.1914 6.8060 | −0.004 | 0.0007 |
| Our DFT code | r2scan+rvv10 | 500 | In6Zr2Ta4F46 | 14.295 | 11 | −119101.58579 | 1.1863 6.7964 | −0.008 | 0.0004 |
| Our DFT code | r2scan+rvv10 | 500 | In6Zr2Ta4F46 | 14.291 | 11 | −119101.58579 | 1.1901 6.8004 | −0.001 | 0.0013 |
| Our DFT code | r2scan+rvv10 | 500 | In6Zr2Ta4F46 | 13.881 | 11 | −119101.69427 | 1.5395 7.0915 | −0.011 | 0.0018 |
| Our DFT code | r2scan+rvv10 | 500 | In6Zr2Ta4F46 | 13.875 | 11 | −119101.69438 | 1.5445 7.0965 | −0.006 | 0.0004 |
| Our DFT code | r2scan+rvv10 | 500 | In6Zr2Ta4F46 | 13.871 | 11 | −119101.69443 | 1.5485 7.1004 | −0.001 | 0.0009 |
| Our DFT code | r2scan+rvv10 | 500 | In6Zr2Ta4F46 | 14.008 | 11 | −119101.59060 | 1.4291 6.9946 | 0.055 | 0.0007 |
| Our DFT code | r2scan+rvv10 | 500 | In6Zr2Ta4F46 | 14.058 | 11 | −119101.59268 | 1.3869 6.9573 | 0.035 | 0.0009 |
| Our DFT code | r2scan+rvv10 | 500 | In6Zr2Ta4F46 | 14.143 | 11 | −119101.59375 | 1.3166 6.8936 | 0.002 | 0.0011 |
| Our DFT code | r2scan+rvv10 | 500 | In6Zr2Ta4F46 | 14.156 | 11 | −119101.59375 | 1.3049 6.8832 | −0.003 | 0.0014 |
